# Optical properties: LiScAlPbBr9, polymorph F3

The nominal charges in LiScAlPbBr9 are Li +1, Sc +3, Al +3, Pb +2 and Br -1.

Optical properties of LiScAlPbBr9 in polymorph F3
Structure: F3-1 (P-1), 26 atoms, standing for 100% of the weight at 300 K
That share includes any other orderings that were assigned to it
Method: independent electrons in r²SCAN+rVV10, shifted by 0.87 eV to HSE06's gap
Left out: excitons, local fields (not in the ±; a field response has them), transitions that need a phonon, spin–orbit coupling in the spectrum, bands over 25 eV up


VASP, static dielectric tensor before the shift
     E(ev)        X           Y           Z          XY          YZ          ZX
    0.000000    3.899131    4.051769    4.028933   -0.059022   -0.039168    0.046713

VASP, HSE06's levels at the band edges (eV)
 k-point     5 :       0.0000    0.0000   -0.5000
  band No.  band energies     occupation
     95      -0.8672      2.00000
     96      -0.6787      2.00000
     97       3.7089      0.00000
     98       3.7415      0.00000
 k-point     6 :       0.5000    0.5000    0.5000
  band No.  band energies     occupation
     95      -0.9790      2.00000
     96      -0.8637      2.00000
     97       3.5862      0.00000
     98       3.6831      0.00000

Direct transitions in r²SCAN+rVV10, with oscillator strengths f along x, y, z
lowest: 3.498 eV at (0.2, 0.25, 0.5), (Br p 88% and Pb s 11%) → (Sc d 89%), f = 0.0116, 0.1351, 0.0255

First and highest prominent peaks of the mean ε₂ below 14 eV
6.26 eV: 6.45, Br p → Pb p 32% and Br p → Sc d 32%
10.68 eV: 4.19, Br p → Br d 33% and Br p → Br p 27%

Highest prominent peak of the loss function below 25 eV
22.5 eV: 2.84

Colour of daylight after 10 µm (CIELAB)
after the shift: L* 100, a* 0, b* 0
with no shift: L* 100, a* 0, b* 0

Values (± is the change between k-meshes, and at least the last digit)
Gap in r²SCAN+rVV10 (eV): 3.39
Gap in HSE06 (eV): 4.26 ± 0.05
Least direct gap after the shift (eV): 4.37 ± 0.05
Gap in HSE06 with r²SCAN's spin–orbit change (eV): 4.12 ± 0.05
Mean electronic permittivity after the shift: 3.67 ± 0.08
Most that the missing bands could add to it, by the sum rule: 0.07
Mean permittivity with no shift: 3.99
Mean index at 589 nm: 1.973 ± 0.023
Birefringence at 589 nm without local fields: 0.060 ± 0.015
Abbe number: 22 ± 1
Energy at which absorption first reaches 1 per µm (eV): 4.37 ± 0.05
Absorption 0.5 eV above the least direct gap (1/µm): 11.4 ± 0.6
Exciton's radius in the hydrogen model (Å): 1.1 (under the model's least radius, 8; binding: no value)

Wall time and hardware
Rough PBE steps, only to start the orbitals (for the spectrum), in VASP at 600 eV, 26 atoms of F3-1 (P-1), 20 k-points, 120 bands: 282 s on 16 CPU cores (AMD EPYC)
r²SCAN+rVV10, self-consistent (for the spectrum), in VASP at 600 eV, 26 atoms of F3-1 (P-1), 20 k-points, 120 bands: 557 s on 16 CPU cores (AMD EPYC)
r²SCAN+rVV10, dielectric function at the held density (for the spectrum), in VASP at 600 eV, 26 atoms of F3-1 (P-1), 7 k-points, 336 bands: 370 s on 16 CPU cores (AMD EPYC)
r²SCAN+rVV10, dielectric function at the held density (for the spectrum), in VASP at 600 eV, 26 atoms of F3-1 (P-1), 22 k-points, 336 bands: 793 s on 16 CPU cores (AMD EPYC)
r²SCAN+rVV10, dipoles at single k-points at the held density (for the spectrum), in VASP at 600 eV, 26 atoms of F3-1 (P-1), 4 k-points, 128 bands: 172 s on 16 CPU cores (AMD EPYC)
Rough PBE steps, only to start the orbitals (for HSE06's gap), in VASP at 500 eV, 26 atoms of F3-1 (P-1), 4 k-points, 120 bands: 56 s on 16 CPU cores (AMD EPYC)
r²SCAN, self-consistent (for HSE06's gap), in VASP at 500 eV, 26 atoms of F3-1 (P-1), 4 k-points, 120 bands: 95 s on 16 CPU cores (AMD EPYC)
r²SCAN, continued with the band edges' points (for HSE06's gap), in VASP at 500 eV, 26 atoms of F3-1 (P-1), 6 k-points, 120 bands: 144 s on 16 CPU cores (AMD EPYC)
HSE06, self-consistent from converged r²SCAN orbitals (for HSE06's gap), in VASP at 500 eV, 26 atoms of F3-1 (P-1), 6 k-points, 120 bands: 886 s on 16 CPU cores (AMD EPYC)
Rough PBE steps, only to start the orbitals (for the error bar of HSE06's gap), in VASP at 500 eV, 26 atoms of F3-1 (P-1), 1 k-point, 120 bands: 47 s on 16 CPU cores (AMD EPYC)
r²SCAN, self-consistent (for the error bar of HSE06's gap), in VASP at 500 eV, 26 atoms of F3-1 (P-1), 1 k-point, 120 bands: 59 s on 16 CPU cores (AMD EPYC)
r²SCAN, continued with the band edges' points (for the error bar of HSE06's gap), in VASP at 500 eV, 26 atoms of F3-1 (P-1), 3 k-points, 120 bands: 111 s on 16 CPU cores (AMD EPYC)
HSE06, self-consistent from converged r²SCAN orbitals (for the error bar of HSE06's gap), in VASP at 500 eV, 26 atoms of F3-1 (P-1), 3 k-points, 128 bands: 213 s on 16 CPU cores (AMD EPYC)
Rough PBE steps, only to start the orbitals (for the spin–orbit change), in VASP at 500 eV, 26 atoms of F3-1 (P-1), 4 k-points, 120 bands: 42 s on 16 CPU cores (AMD EPYC)
r²SCAN, self-consistent (for the spin–orbit change), in VASP at 500 eV, 26 atoms of F3-1 (P-1), 4 k-points, 120 bands: 77 s on 16 CPU cores (AMD EPYC)
r²SCAN, continued with the band edges' points (for the spin–orbit change), in VASP at 500 eV, 26 atoms of F3-1 (P-1), 6 k-points, 120 bands: 118 s on 16 CPU cores (AMD EPYC)
Rough PBE steps, only to start the orbitals of spinors (for the spin–orbit change), in VASP at 500 eV, 26 atoms of F3-1 (P-1), 4 k-points, 240 bands: 175 s on 16 CPU cores (AMD EPYC)
r²SCAN with spin–orbit coupling, self-consistent (for the spin–orbit change), in VASP at 500 eV, 26 atoms of F3-1 (P-1), 4 k-points, 240 bands: 360 s on 16 CPU cores (AMD EPYC)
r²SCAN with spin–orbit coupling, continued with the band edges' points (for the spin–orbit change), in VASP at 500 eV, 26 atoms of F3-1 (P-1), 6 k-points, 240 bands: 451 s on 16 CPU cores (AMD EPYC)

Further known sources of error: the limited number of empty bands.
